# Local structure and the atoms' vibrations: Ge2Bi3Sb3F32, polymorph S5

The nominal charges in Ge2Bi3Sb3F32 are Ge +4, Bi +3, Sb +5 and F -1.

Local structure and the atoms' vibrations of polymorph S5: near contacts, from the learned potential's harmonic phonons
| Pair | Contacts in the primitive cell | Mean length (Å) | Static variance (Å²) | Thermal σ² at 20 K (Å²) | At 300 K | Range of lengths (Å) | Range of σ² at 300 K |
| --- | --- | --- | --- | --- | --- | --- | --- |
| Ge–F | 12 | 1.798 | 0.0022 | 0.0021 | 0.0029 | 1.685 to 1.861 | 0.0015 to 0.0041 |
| Sb–F | 18 | 1.884 | 0.0014 | 0.0017 | 0.0020 | 1.833 to 1.936 | 0.0015 to 0.0025 |
| Bi–F | 23 | 2.357 | 0.0126 | 0.0035 | 0.0100 | 2.098 to 2.509 | 0.0036 to 0.0182 |

The atoms' vibrations in S5, where β is the reduced partition function ratio for a nominal isotope one unit heavier than the element's mean mass
| Element | Kinetic energy at 300 K (meV) | Mean force constant (N/m) | 1000 ln β per mass unit at 300 K | At 600 K |
| --- | --- | --- | --- | --- |
| F | 48.50 | 163 | 18.80 | 5.08 |
| Ge | 48.33 | 613 | 5.02 | 1.36 |
| Sb | 46.61 | 858 | 2.47 | 0.68 |
| Bi | 40.00 | 208 | 0.22 | 0.06 |

Limits and warnings
The motion is harmonic, so the peaks are symmetric. These values have no error bar of their own.
With the force constants interpolated between the supercell's own wave vectors, S5 has imaginary modes down to 0.46i THz, which are left out of any sum that meets them. At q = (0, 1/4, 0) in the conventional cell's reciprocal axes, interpolation gives 0.46i THz, and a supercell that holds that wave vector gives 0.21 THz. So that mode is an artefact of the interpolation. False softness tends to overstate the atoms' thermal motion, and makes other values that hang on the lowest modes less sure.
In S5 43% of the rms force at 300 K isn't harmonic, so its values at that temperature and above are rough.
No separate long-range electric term is added to the phonons, so the splitting of longitudinal from transverse optical modes is missing at Γ and rough near it.

Wall time and hardware
The phonons, the pair distributions and the neutron spectra together, in the learned potential, for S5 (40 atoms in the cell): 78 s on one H100 and 20 CPU cores, both shared with up to five other calculations.
